# A shear to the peak of the stress for F1-1: K2Rb2AgHgAs6S18

Its self-consistent runs, the preliminary ones and those for corrections included. Energies and band edges depend on the program, functional, cutoff and k-points. A gap that is reported also takes in k-points off these meshes
| Program | Functional | Cutoff (eV) | Cell | Å³/atom | k-points | Energy (eV) | Band edges on its mesh (eV) | Pressure (GPa) | Largest force (eV/Å) |
| --- | --- | --- | --- | --- | --- | --- | --- | --- | --- |
| Our DFT code | r2scan+rvv10 | 500 | Rb4K4Ag2Hg2As12S36 | 26.702 | 6 | −153101.44653 | 4.6052 6.3643 | −0.000 | 0.0114 |
| Our DFT code | r2scan+rvv10 | 500 | Rb4K4Ag2Hg2As12S36 | 26.702 | 19 | −153101.44686 | 4.6073 6.3643 | −0.001 | 0.0117 |
| Our DFT code | r2scan+rvv10 | 500 | Rb4K4Ag2Hg2As12S36 | 26.702 | 8 | −153101.44333 | 4.6063 6.3755 | −0.005 | 0.0020 |
| Our DFT code | r2scan+rvv10 | 500 | Rb4K4Ag2Hg2As12S36 | 26.969 | 8 | −153101.43082 | 4.5063 6.2641 | −0.152 | 0.0010 |
| Our DFT code | r2scan+rvv10 | 500 | Rb4K4Ag2Hg2As12S36 | 26.969 | 8 | −153101.43244 | 4.4935 6.2954 | −0.154 | 0.0009 |
| Our DFT code | r2scan+rvv10 | 500 | Rb4K4Ag2Hg2As12S36 | 26.969 | 8 | −153101.43091 | 4.5048 6.3003 | −0.146 | 0.0009 |
| Our DFT code | r2scan+rvv10 | 500 | Rb4K4Ag2Hg2As12S36 | 26.702 | 8 | −153101.43840 | 4.6037 6.3840 | −0.004 | 0.0007 |
| Our DFT code | r2scan+rvv10 | 500 | Rb4K4Ag2Hg2As12S36 | 26.702 | 8 | −153101.43829 | 4.6027 6.3680 | 0.005 | 0.0012 |
| Our DFT code | r2scan+rvv10 | 500 | Rb4K4Ag2Hg2As12S36 | 26.691 | 8 | −153101.44356 | 4.6104 6.3771 | 0.000 | 0.0011 |
| Our DFT code | r2scan+rvv10 | 500 | Rb4K4Ag2Hg2As12S36 | 26.658 | 8 | −153101.38803 | 4.6265 6.4083 | 0.019 | 0.0018 |
| Our DFT code | r2scan+rvv10 | 500 | Rb4K4Ag2Hg2As12S36 | 26.692 | 8 | −153101.38841 | 4.6143 6.3987 | −0.001 | 0.0009 |
| Our DFT code | r2scan+rvv10 | 500 | Rb4K4Ag2Hg2As12S36 | 26.693 | 8 | −153101.21465 | 4.6285 6.4168 | 0.032 | 0.0006 |
| Our DFT code | r2scan+rvv10 | 500 | Rb4K4Ag2Hg2As12S36 | 26.751 | 8 | −153101.21644 | 4.6084 6.3970 | 0.002 | 0.0020 |
| Our DFT code | r2scan+rvv10 | 500 | Rb4K4Ag2Hg2As12S36 | 26.759 | 8 | −153101.21693 | 4.6057 6.3930 | −0.002 | 0.0015 |
| Our DFT code | r2scan+rvv10 | 500 | Rb4K4Ag2Hg2As12S36 | 26.827 | 8 | −153100.94570 | 4.5894 6.3839 | 0.032 | 0.0019 |
| Our DFT code | r2scan+rvv10 | 500 | Rb4K4Ag2Hg2As12S36 | 26.892 | 8 | −153100.94563 | 4.5644 6.3734 | 0.000 | 0.0020 |
| Our DFT code | r2scan+rvv10 | 500 | Rb4K4Ag2Hg2As12S36 | 26.895 | 8 | −153100.94547 | 4.5620 6.3736 | −0.001 | 0.0013 |
| Our DFT code | r2scan+rvv10 | 500 | Rb4K4Ag2Hg2As12S36 | 27.032 | 8 | −153100.58610 | 4.5188 6.3542 | 0.027 | 0.0011 |
| Our DFT code | r2scan+rvv10 | 500 | Rb4K4Ag2Hg2As12S36 | 27.071 | 8 | −153100.58071 | 4.5042 6.3569 | 0.004 | 0.0014 |
| Our DFT code | r2scan+rvv10 | 500 | Rb4K4Ag2Hg2As12S36 | 27.094 | 8 | −153100.58062 | 4.4928 6.3537 | −0.003 | 0.0019 |
| Our DFT code | r2scan+rvv10 | 500 | Rb4K4Ag2Hg2As12S36 | 27.290 | 8 | −153100.41612 | 4.4487 6.3222 | −0.059 | 0.0012 |
| Our DFT code | r2scan+rvv10 | 500 | Rb4K4Ag2Hg2As12S36 | 27.224 | 8 | −153100.49699 | 4.4478 6.3107 | −0.024 | 0.0013 |
| Our DFT code | r2scan+rvv10 | 500 | Rb4K4Ag2Hg2As12S36 | 27.189 | 8 | −153100.51089 | 4.4543 6.3253 | −0.001 | 0.0021 |
| Our DFT code | r2scan+rvv10 | 500 | Rb4K4Ag2Hg2As12S36 | 27.199 | 8 | −153100.51397 | 4.4405 6.3304 | 0.014 | 0.0008 |
| Our DFT code | r2scan+rvv10 | 500 | Rb4K4Ag2Hg2As12S36 | 27.217 | 8 | −153100.51514 | 4.4366 6.3230 | 0.001 | 0.0012 |
| Our DFT code | r2scan+rvv10 | 500 | Rb4K4Ag2Hg2As12S36 | 26.995 | 8 | −153100.77277 | 4.5271 6.3626 | −0.005 | 0.0009 |
| Our DFT code | r2scan+rvv10 | 500 | Rb4K4Ag2Hg2As12S36 | 26.988 | 8 | −153100.77420 | 4.5294 6.3620 | −0.001 | 0.0010 |
| Our DFT code | r2scan+rvv10 | 500 | Rb4K4Ag2Hg2As12S36 | 27.192 | 8 | −153100.38032 | 4.4603 6.3437 | −0.002 | 0.0007 |
| Our DFT code | r2scan+rvv10 | 500 | Rb4K4Ag2Hg2As12S36 | 27.189 | 8 | −153100.52544 | 4.4807 6.3558 | −0.041 | 0.0015 |
| Our DFT code | r2scan+rvv10 | 500 | Rb4K4Ag2Hg2As12S36 | 27.161 | 8 | −153100.57648 | 4.4742 6.3683 | −0.024 | 0.0026 |
| Our DFT code | r2scan+rvv10 | 500 | Rb4K4Ag2Hg2As12S36 | 27.144 | 8 | −153100.58636 | 4.4724 6.3768 | −0.004 | 0.0011 |
| Our DFT code | r2scan+rvv10 | 500 | Rb4K4Ag2Hg2As12S36 | 27.138 | 8 | −153100.58773 | 4.4754 6.3836 | −0.000 | 0.0011 |
| Our DFT code | r2scan+rvv10 | 500 | Rb4K4Ag2Hg2As12S36 | 27.141 | 8 | −153100.58759 | 4.4750 6.3845 | 0.002 | 0.0018 |
| Our DFT code | r2scan+rvv10 | 500 | Rb4K4Ag2Hg2As12S36 | 27.041 | 8 | −153100.67961 | 4.5110 6.3576 | −0.002 | 0.0015 |
| Our DFT code | r2scan+rvv10 | 500 | Rb4K4Ag2Hg2As12S36 | 27.147 | 8 | −153100.47868 | 4.4754 6.3497 | −0.003 | 0.0032 |
| Our DFT code | r2scan+rvv10 | 500 | Rb4K4Ag2Hg2As12S36 | 27.141 | 8 | −153100.47739 | 4.4781 6.3543 | −0.001 | 0.0006 |
